# HSE06 under pressure for F1-1: Mg5Sn4O2F14

Its self-consistent runs, the preliminary ones and those for corrections included. Energies and band edges depend on the cutoff and k-points, and different programs and functionals share no zero. A gap that is reported also takes in k-points off these meshes
| Program | Functional | Cutoff (eV) | Cell | Å³/atom | k-points | Energy (eV) | Band edges on its mesh (eV) | Pressure (GPa) | Largest force (eV/Å) |
| --- | --- | --- | --- | --- | --- | --- | --- | --- | --- |
| Our DFT code | r2scan+rvv10 | 500 | Mg10Sn8O4F28 | 13.688 | 36 | −92550.53572 | 6.0774 8.4439 | 0.268 | 0.0021 |
| Our DFT code | r2scan+rvv10 | 500 | Mg10Sn8O4F28 | 13.825 | 36 | −92550.52544 | 5.9259 8.3442 | −0.262 | 0.0015 |
| Our DFT code | r2scan+rvv10 | 500 | Mg10Sn8O4F28 | 13.825 | 36 | −92550.52702 | 5.9360 8.3748 | −0.228 | 0.0016 |
| Our DFT code | r2scan+rvv10 | 500 | Mg10Sn8O4F28 | 13.825 | 36 | −92550.52871 | 5.9347 8.2990 | −0.167 | 0.0009 |
| Our DFT code | r2scan+rvv10 | 500 | Mg10Sn8O4F28 | 13.688 | 36 | −92550.52017 | 6.0802 8.4366 | 0.289 | 0.0015 |
| Our DFT code | r2scan+rvv10 | 500 | Mg10Sn8O4F28 | 13.688 | 36 | −92550.53219 | 6.0849 8.4116 | 0.282 | 0.0007 |
| Our DFT code | r2scan+rvv10 | 500 | Mg10Sn8O4F28 | 13.688 | 36 | −92550.52012 | 6.0642 8.4545 | 0.201 | 0.0011 |
| Our DFT code | r2scan+rvv10 | 500 | Mg10Sn8O4F28 | 13.417 | 36 | −92550.46981 | 6.3703 8.6795 | 1.313 | 0.0014 |
| Our DFT code | r2scan+rvv10 | 500 | Mg10Sn8O4F28 | 13.964 | 36 | −92550.51821 | 5.7951 8.2228 | −0.648 | 0.0008 |
| Our DFT code | hse06 | 500 | Mg10Sn8O4F28 | 13.688 | 4 | −92418.35718 | 5.7904 8.7127 |  |  |
| Our DFT code | r2scan+rvv10 | 500 | Mg10Sn8O4F28 | 13.417 | 10 | −92550.46974 | 6.3670 8.6795 |  |  |
| Our DFT code | r2scan+rvv10 | 500 | Mg10Sn8O4F28 | 13.688 | 10 | −92550.53571 | 6.0745 8.4438 |  |  |
| Our DFT code | r2scan+rvv10 | 500 | Mg10Sn8O4F28 | 13.964 | 10 | −92550.51815 | 5.7927 8.2227 |  |  |
| Our DFT code | hse06 | 500 | Mg10Sn8O4F28 | 13.417 | 4 | −92418.11675 | 6.1010 8.9160 |  |  |
| Our DFT code | hse06 | 500 | Mg10Sn8O4F28 | 13.688 | 4 | −92418.36721 | 5.8067 8.6847 |  |  |
| Our DFT code | hse06 | 500 | Mg10Sn8O4F28 | 13.964 | 4 | −92418.53310 | 5.5224 8.4674 |  |  |
